# A pull to the peak of the stress for F1-1: FeCuNiO3

Its self-consistent runs, the preliminary ones and those for corrections included. Energies and band edges depend on the program, functional, cutoff and k-points. A gap that is reported also takes in k-points off these meshes
| Program | Functional | Cutoff (eV) | Cell | Å³/atom | k-points | Energy (eV) | Band edges on its mesh (eV) | Pressure (GPa) | Largest force (eV/Å) |
| --- | --- | --- | --- | --- | --- | --- | --- | --- | --- |
| Our DFT code | r2scan+rvv10 (spin) | 500 | Cu4Ni4Fe4O12 | 10.490 | 15 | −74655.27691 | 11.8932 12.3656 | −1.933 | 0.2607 |
| Our DFT code | r2scan+rvv10 (spin) | 500 | Cu4Ni4Fe4O12 | 10.396 | 27 | −74655.32482 | 12.0048 12.5391 | −0.007 | 0.0041 |
| Our DFT code | r2scan+rvv10 (spin) | 500 | Cu4Ni4Fe4O12 | 10.396 | 56 | −74655.32481 | 12.0086 12.5412 | −0.007 | 0.0041 |
| Our DFT code | r2scan+rvv10 (spin) | 500 | Cu4Ni4Fe4O12 | 10.396 | 52 | −74655.32478 | 12.0055 12.5398 | −0.007 | 0.0041 |
| Our DFT code | r2scan+rvv10 (spin) | 500 | Cu4Ni4Fe4O12 | 10.442 | 44 | −74655.31134 | 11.9169 12.4585 | −0.539 | 0.0005 |
| Our DFT code | r2scan+rvv10 (spin) | 500 | Cu4Ni4Fe4O12 | 10.557 | 44 | −74655.28913 | 11.7204 12.2761 | −2.397 | 0.0008 |
| Our DFT code | r2scan+rvv10 (spin) | 500 | Cu4Ni4Fe4O12 | 10.534 | 44 | −74655.28421 | 11.7486 12.2825 | −2.544 | 0.0021 |
| Our DFT code | r2scan+rvv10 (spin) | 500 | Cu4Ni4Fe4O12 | 10.441 | 44 | −74655.30736 | 11.9180 12.4569 | −0.558 | 0.0014 |
| Our DFT code | r2scan+rvv10 (spin) | 500 | Cu4Ni4Fe4O12 | 10.442 | 44 | −74655.31140 | 11.9153 12.4559 | −0.571 | 0.0018 |
| Our DFT code | r2scan+rvv10 (spin) | 500 | Cu4Ni4Fe4O12 | 10.575 | 44 | −74655.12061 | 11.6632 12.2251 | −1.984 | 0.0004 |
| Our DFT code | r2scan+rvv10 (spin) | 500 | Cu4Ni4Fe4O12 | 10.585 | 44 | −74655.12117 | 11.6456 12.2097 | −2.139 | 0.0019 |
| Our DFT code | r2scan+rvv10 (spin) | 500 | Cu4Ni4Fe4O12 | 10.761 | 44 | −74654.59115 | 11.3635 11.9067 | −3.202 | 0.0079 |
| Our DFT code | r2scan+rvv10 (spin) | 500 | Cu4Ni4Fe4O12 | 10.782 | 44 | −74654.59424 | 11.3246 11.8704 | −3.492 | 0.0068 |
| Our DFT code | r2scan+rvv10 (spin) | 500 | Cu4Ni4Fe4O12 | 10.966 | 44 | −74653.87198 | 11.1109 11.5473 | −4.120 | 0.0036 |
| Our DFT code | r2scan+rvv10 (spin) | 500 | Cu4Ni4Fe4O12 | 10.998 | 44 | −74653.87355 | 11.0536 11.5008 | −4.584 | 0.0081 |
| Our DFT code | r2scan+rvv10 (spin) | 500 | Cu4Ni4Fe4O12 | 11.202 | 44 | −74652.98420 |  | −5.358 | 0.0066 |
| Our DFT code | r2scan+rvv10 (spin) | 500 | Cu4Ni4Fe4O12 | 11.215 | 44 | −74652.98490 |  | −5.536 | 0.0060 |
| Our DFT code | r2scan+rvv10 (spin) | 500 | Cu4Ni4Fe4O12 | 11.422 | 44 | −74652.09460 | 10.5958 11.0109 | −3.738 | 0.0055 |
| Our DFT code | r2scan+rvv10 (spin) | 500 | Cu4Ni4Fe4O12 | 11.490 | 44 | −74652.10204 | 10.4860 10.9287 | −4.590 | 0.0111 |
| Our DFT code | r2scan+rvv10 (spin) | 500 | Cu4Ni4Fe4O12 | 11.108 | 44 | −74653.44835 | 10.9308 11.3270 | −5.111 | 0.0032 |
| Our DFT code | r2scan+rvv10 (spin) | 500 | Cu4Ni4Fe4O12 | 11.354 | 44 | −74652.52493 | 10.6423 11.0670 | −5.145 | 0.0111 |
| Our DFT code | r2scan+rvv10 (spin) | 500 | Cu4Ni4Fe4O12 | 11.162 | 44 | −74653.22093 |  | −5.339 | 0.0070 |
| Our DFT code | r2scan+rvv10 (spin) | 500 | Cu4Ni4Fe4O12 | 11.285 | 44 | −74652.75247 | 10.7245 11.1277 | −5.271 | 0.0088 |
